# A shear to the peak of the stress for F1-1: BaMgZnCd2O5

Its self-consistent runs, the preliminary ones and those for corrections included. Energies and band edges depend on the cutoff and k-points, and different programs and functionals share no zero. A gap that is reported also takes in k-points off these meshes
| Program | Functional | Cutoff (eV) | Cell | Å³/atom | k-points | Energy (eV) | Band edges on its mesh (eV) | Pressure (GPa) | Largest force (eV/Å) |
| --- | --- | --- | --- | --- | --- | --- | --- | --- | --- |
| Our DFT code | r2scan+rvv10 | 500 | Ba2Mg2Cd4Zn2O10 | 13.478 | 24 | −61187.29322 | 9.8221 10.9363 | −0.000 | 0.0001 |
| Our DFT code | r2scan+rvv10 | 500 | Ba2Mg2Cd4Zn2O10 | 13.478 | 68 | −61187.29347 | 9.8347 10.9363 | 0.000 | 0.0003 |
| Our DFT code | r2scan+rvv10 | 500 | Ba2Mg2Cd4Zn2O10 | 13.478 | 25 | −61187.28531 | 9.8428 10.9359 | −0.002 | 0.0006 |
| Our DFT code | r2scan+rvv10 | 500 | Ba2Mg2Cd4Zn2O10 | 13.613 | 25 | −61187.27443 | 9.6550 10.7622 | −1.094 | 0.0014 |
| Our DFT code | r2scan+rvv10 | 500 | Ba2Mg2Cd4Zn2O10 | 13.613 | 25 | −61187.27044 | 9.6978 10.7592 | −1.189 | 0.0016 |
| Our DFT code | r2scan+rvv10 | 500 | Ba2Mg2Cd4Zn2O10 | 13.613 | 25 | −61187.26784 | 9.6816 10.7332 | −1.304 | 0.0006 |
| Our DFT code | r2scan+rvv10 | 500 | Ba2Mg2Cd4Zn2O10 | 13.478 | 25 | −61187.28531 | 9.8432 10.9363 | −0.000 | 0.0019 |
| Our DFT code | r2scan+rvv10 | 500 | Ba2Mg2Cd4Zn2O10 | 13.478 | 25 | −61187.16458 | 9.8487 10.9316 | −0.030 | 0.0019 |
| Our DFT code | r2scan+rvv10 | 500 | Ba2Mg2Cd4Zn2O10 | 13.475 | 25 | −61187.16481 | 9.8518 10.9367 | −0.001 | 0.0006 |
| Our DFT code | r2scan+rvv10 | 500 | Ba2Mg2Cd4Zn2O10 | 13.474 | 25 | −61187.16468 | 9.8553 10.9381 | 0.018 | 0.0019 |
| Our DFT code | r2scan+rvv10 | 500 | Ba2Mg2Cd4Zn2O10 | 13.476 | 25 | −61187.16478 | 9.8526 10.9367 | −0.003 | 0.0019 |
| Our DFT code | r2scan+rvv10 | 500 | Ba2Mg2Cd4Zn2O10 | 13.473 | 25 | −61186.77828 | 9.8750 10.9246 | −0.069 | 0.0037 |
| Our DFT code | r2scan+rvv10 | 500 | Ba2Mg2Cd4Zn2O10 | 13.470 | 25 | −61186.77868 | 9.8848 10.9353 | −0.015 | 0.0025 |
| Our DFT code | r2scan+rvv10 | 500 | Ba2Mg2Cd4Zn2O10 | 13.464 | 25 | −61186.13592 | 9.9324 10.9224 | −0.070 | 0.0090 |
| Our DFT code | r2scan+rvv10 | 500 | Ba2Mg2Cd4Zn2O10 | 13.464 | 36 | −61186.13601 | 9.9400 10.9226 | −0.069 | 0.0090 |
| Our DFT code | r2scan+rvv10 | 500 | Ba2Mg2Cd4Zn2O10 | 13.459 | 36 | −61186.13515 | 9.9535 10.9357 | −0.004 | 0.0046 |
| Our DFT code | r2scan+rvv10 | 500 | Ba2Mg2Cd4Zn2O10 | 13.447 | 36 | −61185.23927 | 10.0321 10.9294 | 0.061 | 0.0053 |
| Our DFT code | r2scan+rvv10 | 500 | Ba2Mg2Cd4Zn2O10 | 13.456 | 36 | −61185.23661 | 10.0290 10.9227 | 0.011 | 0.0071 |
| Our DFT code | r2scan+rvv10 | 500 | Ba2Mg2Cd4Zn2O10 | 13.450 | 36 | −61184.10227 | 10.1211 10.9092 | 0.251 | 0.0040 |
| Our DFT code | r2scan+rvv10 | 500 | Ba2Mg2Cd4Zn2O10 | 13.480 | 36 | −61184.09476 | 10.0971 10.8743 | 0.033 | 0.0052 |
| Our DFT code | r2scan+rvv10 | 500 | Ba2Mg2Cd4Zn2O10 | 13.498 | 36 | −61186.80361 | 9.9644 10.9516 | 0.166 | 0.0007 |
| Our DFT code | r2scan+rvv10 | 500 | Ba2Mg2Cd4Zn2O10 | 13.478 | 36 | −61187.09305 | 9.9119 10.9784 | 0.240 | 0.0063 |
| Our DFT code | r2scan+rvv10 | 500 | Ba2Mg2Cd4Zn2O10 | 13.482 | 25 | −61187.20397 | 9.8333 10.9250 | −0.087 | 0.0079 |
| Our DFT code | r2scan+rvv10 | 500 | Ba2Mg2Cd4Zn2O10 | 13.479 | 25 | −61187.20280 | 9.8472 10.9322 | −0.023 | 0.0032 |
| Our DFT code | r2scan+rvv10 | 500 | Ba2Mg2Cd4Zn2O10 | 13.476 | 25 | −61187.20297 | 9.8500 10.9361 | 0.003 | 0.0043 |
| Our DFT code | r2scan+rvv10 | 500 | Ba2Mg2Cd4Zn2O10 | 13.469 | 36 | −61184.69331 | 10.0629 10.8998 | −0.027 | 0.0042 |
| Our DFT code | r2scan+rvv10 | 500 | Ba2Mg2Cd4Zn2O10 | 13.490 | 36 | −61183.44963 | 10.1266 10.8435 | 0.269 | 0.0035 |
| Our DFT code | r2scan+rvv10 | 500 | Ba2Mg2Cd4Zn2O10 | 13.528 | 36 | −61183.42139 | 10.0963 10.7850 | 0.109 | 0.0056 |
| Our DFT code | r2scan+rvv10 | 500 | Ba2Mg2Cd4Zn2O10 | 13.560 | 36 | −61183.38654 | 10.0763 10.7251 | 0.135 | 0.0052 |
| Our DFT code | r2scan+rvv10 | 500 | Ba2Mg2Cd4Zn2O10 | 13.620 | 36 | −61186.76086 | 9.8672 10.7755 | −0.658 | 0.0028 |
| Our DFT code | r2scan+rvv10 | 500 | Ba2Mg2Cd4Zn2O10 | 13.590 | 36 | −61186.84763 | 9.8813 10.8183 | −0.498 | 0.0020 |
| Our DFT code | r2scan+rvv10 | 500 | Ba2Mg2Cd4Zn2O10 | 13.581 | 36 | −61187.14921 | 9.8191 10.8184 | −0.609 | 0.0061 |
| Our DFT code | r2scan+rvv10 | 500 | Ba2Mg2Cd4Zn2O10 | 13.471 | 36 | −61187.27475 | 9.8729 10.9525 | 0.124 | 0.0051 |
| Our DFT code | r2scan+rvv10 | 500 | Ba2Mg2Cd4Zn2O10 | 13.484 | 25 | −61187.27858 | 9.8360 10.9266 | −0.066 | 0.0031 |
| Our DFT code | r2scan+rvv10 | 500 | Ba2Mg2Cd4Zn2O10 | 13.477 | 25 | −61187.27865 | 9.8446 10.9370 | 0.011 | 0.0073 |
| Our DFT code | r2scan+rvv10 | 500 | Ba2Mg2Cd4Zn2O10 | 13.478 | 25 | −61187.27865 | 9.8432 10.9352 | 0.000 | 0.0062 |
| Our DFT code | r2scan+rvv10 | 500 | Ba2Mg2Cd4Zn2O10 | 13.475 | 36 | −61184.40049 | 10.0795 10.8872 | −0.012 | 0.0025 |
| Our DFT code | r2scan+rvv10 | 500 | Ba2Mg2Cd4Zn2O10 | 13.485 | 36 | −61183.77725 | 10.1122 10.8599 | 0.122 | 0.0028 |
| Our DFT code | r2scan+rvv10 | 500 | Ba2Mg2Cd4Zn2O10 | 13.503 | 36 | −61183.76055 | 10.1018 10.8356 | 0.028 | 0.0090 |
